# A search under pressure: KRbNb3TlO9

DFT here is VASP in r²SCAN+rVV10.

S17 at 5 GPa, as DFT relaxed it:
Pm; a 5.704, b 5.686, c 11.891, α 90.0, β 90.0, γ 90.0
K 1a 0.613 0.000 0.973
K 1b 0.113 0.500 0.974
Rb 1b 0.115 0.500 0.641
Rb 1a 0.615 0.000 0.305
Nb 1a 0.099 0.000 0.138
Nb 1b 0.599 0.500 0.474
Nb 1a 0.098 0.000 0.809
Nb 1b 0.598 0.500 0.138
Nb 1a 0.099 0.000 0.474
Nb 1b 0.599 0.500 0.810
Tl 1b 0.110 0.500 0.305
Tl 1a 0.611 0.000 0.642
O 1b 0.633 0.500 0.305
O 2c 0.880 0.247 0.135
O 1b 0.629 0.500 0.640
O 2c 0.381 0.748 0.473
O 1a 0.135 0.000 0.973
O 2c 0.881 0.249 0.811
O 1a 0.129 0.000 0.305
O 2c 0.382 0.749 0.134
O 1a 0.133 0.000 0.640
O 2c 0.881 0.248 0.472
O 1b 0.635 0.500 0.973
O 2c 0.380 0.747 0.811
K has 12 O at 2.73–2.98 Å; Rb has 12 O at 2.77–2.93 Å; Nb has 6 O at 1.88–2.16 Å; Tl has 12 O at 2.72–2.98 Å.

VASP's OSZICAR for S17 at 5 GPa, and the stress from its OUTCAR, to which the script adds a correction for the finite basis (the Pulay stress):
       N       E                     dE             d eps       ncg     rms          rms(c)
DAV:   1    -0.494845353758E+03   -0.49485E+03   -0.19060E+01  9960   0.230E+01    0.532E+01
DAV:   2    -0.491599539963E+03    0.32458E+01   -0.11137E+01  9944   0.222E+01    0.280E+01
DAV:   3    -0.491624033077E+03   -0.24493E-01   -0.15078E+00 10568   0.800E+00    0.165E+01
DAV:   4    -0.491624800087E+03   -0.76701E-03   -0.19628E-01 11056   0.276E+00    0.616E+00
DAV:   5    -0.491608158439E+03    0.16642E-01   -0.73673E-02 11244   0.166E+00    0.208E+00
DAV:   6    -0.491607961624E+03    0.19681E-03   -0.14894E-02 11392   0.762E-01    0.936E-01
DAV:   7    -0.491608044702E+03   -0.83078E-04   -0.37617E-03 11388   0.357E-01    0.540E-01
DAV:   8    -0.491608089264E+03   -0.44561E-04   -0.81712E-04 11576   0.175E-01    0.892E-01
DAV:   9    -0.491608046173E+03    0.43090E-04   -0.38025E-04 11336   0.105E-01    0.157E-01
DAV:  10    -0.491608039219E+03    0.69544E-05   -0.80142E-05  8856   0.649E-02
   1 F= -.49160804E+03 E0= -.49160804E+03  d E =-.889423E-77
  in kB      47.07984    47.46256    46.68489     0.00000     0.00000    -0.04353
  external pressure =       47.08 kB  Pullay stress =        0.00 kB

P1 at 5 GPa, as DFT relaxed it:
P1; a 4.001, b 8.052, c 11.974, α 89.9, β 89.9, γ 89.9
K 0.980 0.495 0.994
K 0.980 0.996 0.995
Rb 0.978 0.494 0.326
Rb 0.978 0.994 0.662
Nb 0.492 0.253 0.162
Nb 0.492 0.253 0.499
Nb 0.492 0.252 0.833
Nb 0.494 0.753 0.163
Nb 0.492 0.753 0.497
Nb 0.489 0.753 0.834
Tl 0.983 0.497 0.664
Tl 0.983 0.998 0.327
O 0.966 0.239 0.153
O 0.469 0.486 0.154
O 0.467 0.239 0.323
O 0.966 0.236 0.490
O 0.468 0.486 0.490
O 0.467 0.235 0.658
O 0.966 0.236 0.829
O 0.468 0.486 0.830
O 0.464 0.236 0.991
O 0.966 0.736 0.152
O 0.468 0.986 0.152
O 0.467 0.736 0.323
O 0.966 0.738 0.492
O 0.468 0.986 0.492
O 0.467 0.739 0.658
O 0.966 0.738 0.829
O 0.469 0.986 0.829
O 0.465 0.736 0.991
K has 12 O at 2.71–2.94 Å; Rb has 12 O at 2.76–2.92 Å; Nb has 6 O at 1.88–2.16 Å; Tl has 12 O at 2.74–2.97 Å.

VASP's OSZICAR for P1 at 5 GPa, and the stress from its OUTCAR, to which the script adds a correction for the finite basis (the Pulay stress):
       N       E                     dE             d eps       ncg     rms          rms(c)
DAV:   1    -0.495930135842E+03   -0.49593E+03   -0.26258E+01 10872   0.272E+01    0.574E+01
DAV:   2    -0.491573659101E+03    0.43565E+01   -0.16381E+01 11088   0.261E+01    0.309E+01
DAV:   3    -0.491619294176E+03   -0.45635E-01   -0.20448E+00 11342   0.908E+00    0.171E+01
DAV:   4    -0.491618030983E+03    0.12632E-02   -0.22494E-01 12000   0.317E+00    0.569E+00
DAV:   5    -0.491601061934E+03    0.16969E-01   -0.83893E-02 12252   0.181E+00    0.180E+00
DAV:   6    -0.491600938085E+03    0.12385E-03   -0.15015E-02 12544   0.784E-01    0.829E-01
DAV:   7    -0.491600990924E+03   -0.52839E-04   -0.45813E-03 12468   0.425E-01    0.469E-01
DAV:   8    -0.491601027452E+03   -0.36528E-04   -0.79849E-04 12720   0.178E-01    0.557E-01
DAV:   9    -0.491600995815E+03    0.31637E-04   -0.34479E-04 12411   0.109E-01    0.126E-01
DAV:  10    -0.491600987426E+03    0.83892E-05   -0.96000E-05 10320   0.703E-02    0.571E-02
DAV:  11    -0.491600989209E+03   -0.17836E-05   -0.25782E-05  6427   0.329E-02
   1 F= -.49160099E+03 E0= -.49160099E+03  d E =-.152569E-14
  in kB      45.28017    46.05178    45.33797     0.18495     0.18012     0.35308
  external pressure =       45.56 kB  Pullay stress =        0.00 kB

S1518 at 5 GPa, as DFT relaxed it:
P1; a 6.937, b 6.937, c 8.987, α 75.1, β 75.0, γ 70.3
K 0.327 0.332 0.168
K 0.160 0.165 0.834
Rb 0.825 0.828 0.170
Rb 0.992 0.996 0.503
Nb 0.655 0.174 0.827
Nb 0.155 0.672 0.827
Nb 0.322 0.840 0.158
Nb 0.824 0.338 0.157
Nb 0.991 0.503 0.492
Nb 0.488 0.007 0.492
Tl 0.659 0.666 0.832
Tl 0.492 0.500 0.499
O 0.833 0.318 0.680
O 0.325 0.826 0.680
O 0.081 0.571 0.680
O 0.577 0.074 0.680
O 0.915 0.906 0.846
O 0.748 0.739 0.511
O 0.491 0.994 0.012
O 0.001 0.484 0.013
O 0.748 0.237 0.012
O 0.244 0.741 0.013
O 0.579 0.570 0.179
O 0.411 0.403 0.851
O 0.162 0.653 0.344
O 0.659 0.156 0.343
O 0.411 0.912 0.344
O 0.919 0.405 0.343
O 0.245 0.238 0.513
O 0.080 0.073 0.177
K has 12 O at 2.71–2.94 Å; Rb has 12 O at 2.76–2.93 Å; Nb has 6 O at 1.88–2.15 Å; Tl has 12 O at 2.73–3.00 Å.

VASP's OSZICAR for S1518 at 5 GPa, and the stress from its OUTCAR, to which the script adds a correction for the finite basis (the Pulay stress):
       N       E                     dE             d eps       ncg     rms          rms(c)
DAV:   1    -0.495601882667E+03   -0.49560E+03   -0.22707E+01 13886   0.245E+01    0.549E+01
DAV:   2    -0.491566400245E+03    0.40355E+01   -0.14300E+01 14192   0.244E+01    0.284E+01
DAV:   3    -0.491596006929E+03   -0.29607E-01   -0.16568E+00 14621   0.839E+00    0.173E+01
DAV:   4    -0.491605342564E+03   -0.93356E-02   -0.22147E-01 15584   0.297E+00    0.673E+00
DAV:   5    -0.491587752252E+03    0.17590E-01   -0.77020E-02 16034   0.166E+00    0.180E+00
DAV:   6    -0.491587463924E+03    0.28833E-03   -0.11664E-02 16536   0.754E-01    0.811E-01
DAV:   7    -0.491587432009E+03    0.31915E-04   -0.35519E-03 16451   0.390E-01    0.362E-01
DAV:   8    -0.491587457197E+03   -0.25188E-04   -0.63146E-04 16632   0.148E-01    0.373E-01
DAV:   9    -0.491587439924E+03    0.17273E-04   -0.23241E-04 16189   0.761E-02    0.150E-01
DAV:  10    -0.491587437883E+03    0.20404E-05   -0.58596E-05 10984   0.484E-02
   1 F= -.49158744E+03 E0= -.49158744E+03  d E =-.157910E-86
  in kB      45.74684    46.27424    44.95035    -0.84225     0.04573    -0.06761
  external pressure =       45.66 kB  Pullay stress =        0.00 kB

NbTlO3 at 5 GPa, as DFT relaxed it:
P21/c; a 10.224, b 5.007, c 5.441, α 90.0, β 91.3, γ 90.0
Nb 4e 0.632 0.485 0.690
Tl 4e 0.111 0.050 0.267
O 4e 0.794 0.137 0.113
O 4e 0.324 0.310 0.035
O 4e 0.445 0.825 0.149
Nb has 6 O at 1.83–2.14 Å; Tl has 3 O at 2.37–2.69 Å.

VASP's OSZICAR for NbTlO3 at 5 GPa, and the stress from its OUTCAR, to which the script adds a correction for the finite basis (the Pulay stress):
       N       E                     dE             d eps       ncg     rms          rms(c)
DAV:   1    -0.430744102060E+03   -0.43074E+03   -0.73726E+00  7976   0.182E+01    0.264E+01
DAV:   2    -0.430119429050E+03    0.62467E+00   -0.22866E+00  8280   0.127E+01    0.106E+01
DAV:   3    -0.430129124643E+03   -0.96956E-02   -0.36411E-01  8952   0.479E+00    0.381E+00
DAV:   4    -0.430121486006E+03    0.76386E-02   -0.33429E-02  8032   0.192E+00    0.159E+00
DAV:   5    -0.430121749816E+03   -0.26381E-03   -0.85517E-03  8806   0.724E-01    0.852E-01
DAV:   6    -0.430121929236E+03   -0.17942E-03   -0.13078E-03  9008   0.249E-01    0.213E-01
DAV:   7    -0.430121878364E+03    0.50872E-04   -0.45166E-04  8648   0.222E-01    0.134E-01
DAV:   8    -0.430121857518E+03    0.20847E-04   -0.11616E-04  8008   0.111E-01    0.129E-01
DAV:   9    -0.430121855891E+03    0.16270E-05   -0.39262E-05  6760   0.318E-02
   1 F= -.43012186E+03 E0= -.43012186E+03  d E =-.292293E-38
  in kB      46.08295    46.20028    45.35408     0.00000     0.00000    -0.14822
  external pressure =       45.88 kB  Pullay stress =        0.00 kB

KNbO3 at 5 GPa, as DFT relaxed it:
R3m; a 5.604, b 5.604, c 6.876, α 90.0, β 90.0, γ 120.0
K 3a 0.333 0.667 0.650
Nb 3a 0.333 0.667 0.160
O 9b 0.667 0.834 0.305
K has 12 O at 2.74–2.87 Å; Nb has 6 O at 1.90–2.07 Å.

VASP's OSZICAR for KNbO3 at 5 GPa, and the stress from its OUTCAR, to which the script adds a correction for the finite basis (the Pulay stress):
       N       E                     dE             d eps       ncg     rms          rms(c)
DAV:   1    -0.656051399132E+02   -0.65605E+02   -0.10171E+00  3232   0.687E+00    0.150E+01
DAV:   2    -0.655553100304E+02    0.49830E-01   -0.18132E-01  5120   0.386E+00    0.755E+00
DAV:   3    -0.655566657326E+02   -0.13557E-02   -0.40134E-02  4528   0.174E+00    0.152E+00
DAV:   4    -0.655519317910E+02    0.47339E-02   -0.98220E-03  5088   0.843E-01    0.103E+00
DAV:   5    -0.655521243845E+02   -0.19259E-03   -0.74451E-04  3872   0.144E-01    0.704E-01
DAV:   6    -0.655521211563E+02    0.32282E-05   -0.96662E-05  4496   0.697E-02    0.371E-02
DAV:   7    -0.655521219109E+02   -0.75456E-06   -0.71151E-06  4576   0.163E-02
   1 F= -.65552122E+02 E0= -.65552122E+02  d E =-.512312E-13
  in kB      46.48677    46.48677    46.32804     0.00000     0.00000     0.00000
  external pressure =       46.43 kB  Pullay stress =        0.00 kB

RbNbO3 at 5 GPa, as DFT relaxed it:
R3m; a 5.682, b 5.682, c 6.978, α 90.0, β 90.0, γ 120.0
Rb 3a 0.333 0.667 0.677
Nb 3a 0.333 0.667 0.163
O 9b 0.498 0.997 0.023
Rb has 12 O at 2.79–2.91 Å; Nb has 6 O at 1.90–2.14 Å.

VASP's OSZICAR for RbNbO3 at 5 GPa, and the stress from its OUTCAR, to which the script adds a correction for the finite basis (the Pulay stress):
       N       E                     dE             d eps       ncg     rms          rms(c)
DAV:   1    -0.729076529578E+02   -0.72908E+02   -0.93152E-01  3520   0.633E+00    0.158E+01
DAV:   2    -0.728899416057E+02    0.17711E-01   -0.96750E-02  6128   0.239E+00    0.686E+00
DAV:   3    -0.728907196291E+02   -0.77802E-03   -0.24814E-02  4656   0.132E+00    0.172E+00
DAV:   4    -0.728876158492E+02    0.31038E-02   -0.58260E-03  5024   0.632E-01    0.102E+00
DAV:   5    -0.728877244764E+02   -0.10863E-03   -0.37544E-04  4096   0.108E-01    0.544E-01
DAV:   6    -0.728877611121E+02   -0.36636E-04   -0.10989E-04  4064   0.689E-02    0.140E-01
DAV:   7    -0.728877594804E+02    0.16317E-05   -0.19197E-05  6096   0.249E-02    0.711E-02
DAV:   8    -0.728877581055E+02    0.13749E-05   -0.23024E-06  5184   0.634E-03
   1 F= -.72887758E+02 E0= -.72887758E+02  d E =-.373525E-44
  in kB      46.33245    46.33245    46.25918     0.00000     0.00000     0.00000
  external pressure =       46.31 kB  Pullay stress =        0.00 kB
